# Powder patterns and thermal motion: RbCu2BO3, polymorph S6

DFT here is VASP in r²SCAN+rVV10.

The nominal charges in RbCu2BO3 are Rb +1, Cu +1, B +3 and O -2.

Conventional cell of polymorph S6 at 300 K, from DFT's static cell and the learned potential's expansion by zero-point and thermal motion together
| Space group | a (Å) | b | c | α (°) | β | γ |
| --- | --- | --- | --- | --- | --- | --- |
| P-62m | 10.005 | 10.005 | 4.020 | 90.0 | 90.0 | 120.0 |

Its highest X-ray peaks from 2θ = 3.1° to 70°, simulated for a wavelength of 1.5406 Å and lines 0.12° wide, each given by the reflection that adds the most at its top, and how far the learned potential's own cell would shift that
| h k l | d (Å) | 2θ (°) | Peak's height (highest = 100) | Shift in 2θ (°) |
| --- | --- | --- | --- | --- |
| 0 0 1 | 4.020 | 22.09 | 20 | −0.91 |
| 1 0 1 | 3.647 | 24.39 | 20 | −0.83 |
| 2 0 1 | 2.947 | 30.31 | 100 | −0.70 |
| 2 2 0 | 2.501 | 35.87 | 57 | −0.05 |
| 4 0 1 | 1.907 | 47.65 | 21 | −0.52 |
| 2 2 2 | 1.567 | 58.90 | 18 | −1.63 |

Mean square displacements in S6 at 300 K, in the learned potential (Å²)
| B | O | Cu | Rb |
| --- | --- | --- | --- |
| 0.0186 | 0.0276 | 0.0234 | 0.0251 |

Limits and warnings
Texture, absorption, anomalous scattering and diffuse scattering are left out.
Neutrons are strongly absorbed by natural B, and that absorption is left out.
With the force constants interpolated between the supercell's own wave vectors, S6 has imaginary modes down to 0.22i THz, which are left out of any sum that meets them. At q = (0, 0, 1/8) in the conventional cell's reciprocal axes, interpolation gives 0.13i THz, and a supercell that holds that wave vector gives 0.35 THz. So that mode is an artefact of the interpolation.
In S6 42% of the rms force at 600 K isn't harmonic, so its values at that temperature and above are rough.
No separate long-range electric term is added to the phonons, so the splitting of longitudinal from transverse optical modes is missing at Γ and rough near it.
